# A search under pressure: Yb4Pb3Se3N12

DFT here is VASP in r²SCAN+rVV10.

PbSe at 20 GPa, as DFT relaxed it:
Cmcm; a 3.944, b 10.749, c 4.178, α 90.0, β 90.0, γ 90.0
Pb 4c 0.500 0.884 0.250
Se 4c 0.500 0.633 0.250
Pb has 7 neighbours at 2.70–3.26 Å (uncounted ones from 3.32); Se has 5 neighbours at 2.70–2.88 Å.

VASP's OSZICAR for PbSe at 20 GPa, and the stress from its OUTCAR, to which the script adds a correction for the finite basis (the Pulay stress):
       N       E                     dE             d eps       ncg     rms          rms(c)
DAV:   1    -0.140814043831E+03   -0.14081E+03   -0.72397E-01  5984   0.806E+00    0.641E-01
DAV:   2    -0.140806558260E+03    0.74856E-02   -0.52712E-02  6944   0.182E+00    0.327E-01
DAV:   3    -0.140806151828E+03    0.40643E-03   -0.14283E-02  6544   0.737E-01    0.106E-01
DAV:   4    -0.140806372304E+03   -0.22048E-03   -0.14089E-03  7040   0.262E-01    0.715E-02
DAV:   5    -0.140806467997E+03   -0.95693E-04   -0.18209E-04  6520   0.139E-01    0.104E-02
DAV:   6    -0.140806469079E+03   -0.10815E-05   -0.13467E-05  6360   0.720E-02    0.504E-03
DAV:   7    -0.140806469035E+03    0.43729E-07   -0.16117E-06  4552   0.124E-02
   1 F= -.14080647E+03 E0= -.14080647E+03  d E =-.372461E-23
  in kB     196.21963   202.08081   197.27799     0.00000     0.00000     0.00000
  external pressure =      198.53 kB  Pullay stress =        0.00 kB

N at 20 GPa, as DFT relaxed it:
R-3c; a 7.389, b 7.389, c 10.405, α 90.0, β 90.0, γ 120.0
N 36f 0.462 0.397 0.118
N 12c 0.333 0.667 0.614
N–N contacts of 1.09 Å.

VASP's OSZICAR for N at 20 GPa, and the stress from its OUTCAR, to which the script adds a correction for the finite basis (the Pulay stress):
       N       E                     dE             d eps       ncg     rms          rms(c)
DAV:   1    -0.139745403680E+03   -0.13975E+03   -0.28640E+00  4835   0.219E+01    0.122E+00
DAV:   2    -0.139743981647E+03    0.14220E-02   -0.97237E-02  5104   0.200E+00    0.669E-01
DAV:   3    -0.139743644225E+03    0.33742E-03   -0.88784E-03  6016   0.748E-01    0.156E-01
DAV:   4    -0.139743773655E+03   -0.12943E-03   -0.14946E-04  5768   0.101E-01    0.398E-02
DAV:   5    -0.139743779475E+03   -0.58197E-05   -0.55143E-05  5488   0.442E-02    0.597E-03
DAV:   6    -0.139743779742E+03   -0.26703E-06   -0.13431E-06  2432   0.133E-02
   1 F= -.13974378E+03 E0= -.13974378E+03  d E =-.507277E-12
  in kB     196.02090   196.02090   197.44545     0.00000     0.00000     0.00000
  external pressure =      196.50 kB  Pullay stress =        0.00 kB
